# Optical properties: SiMo3H22, polymorph S104

The nominal charges in SiMo3H22 are Si +4, Mo +6 and H -1.

Optical properties of SiMo3H22 in polymorph S104
Structure: S104 (P1), 52 atoms
Method: independent electrons in r²SCAN+rVV10, with an assumed damping of 0.1 eV
Left out: excitons, local fields (not in the ±; a field response has them), transitions that need a phonon, spin–orbit coupling in the spectrum, bands over 23 eV up, off-diagonal parts between bands
Not reliable: VASP's plasma energy along an axis with only two k-points, where symmetry can cancel the velocity, and so the anisotropy and the infrared along it
Not in the ±: the smearing and the few k-points, which can lower or raise VASP's plasma energy, in other structures often by over 10%


VASP, squared plasma energy along x, y, z (eV²; no gap; filling smeared by 0.2 eV; no spin)
8×8×2: 3.142, 1.781, 0.000
9×9×2: 3.198, 1.865, 0.000
10×10×2: 3.446, 2.084, 0.000
mean: 3.262, 1.910, -0.000
no free electrons' plasma edge (ε₁ is already positive at 0.1 eV) along: z

Highest prominent peak of the loss function below 23 eV
18.6 eV: 1.60

Colour of reflected daylight (CIELAB)
L* 56, a* 2, b* 7

Values (of the mean spectrum of three close k-meshes; ± is their scatter, and at least the last digit; the count along a₃ wasn't varied)
Plasma energy of the free electrons, as a root mean square (eV): 1.31 ± 0.04
Greatest principal plasma energy (eV): 2.00 ± 0.04
Plasma edge along x, where ε₁ first rises through zero (eV): 0.96 ± 0.07
Plasma edge along y, where ε₁ first rises through zero (eV): 0.28 ± 0.02
Reflectance at 193 nm (%): 13.3 ± 0.2
Reflectance at 450 nm (%): 19.7 ± 0.3
Reflectance at 589 nm (%): 25.3 ± 0.1
Reflectance at 1550 nm (%): 36.1 ± 0.5

Wall time and hardware
Rough PBE steps, only to start the orbitals (for the spectrum), in VASP at 600 eV, 52 atoms of S104 (P1), 68 k-points, 116 bands: 759 s on 16 CPU cores (AMD EPYC)
r²SCAN+rVV10, self-consistent (for the spectrum), in VASP at 600 eV, 52 atoms of S104 (P1), 68 k-points, 116 bands: 1235 s on 16 CPU cores (AMD EPYC)
r²SCAN+rVV10, dielectric function at the held density (for the spectrum), in VASP at 600 eV, 52 atoms of S104 (P1), 68 k-points, 240 bands: 1872 s on 16 CPU cores (AMD EPYC)
r²SCAN+rVV10, dielectric function at the held density (for the spectrum), in VASP at 600 eV, 52 atoms of S104 (P1), 82 k-points, 240 bands: 2302 s on 16 CPU cores (AMD EPYC)
r²SCAN+rVV10, dielectric function at the held density (for the spectrum), in VASP at 600 eV, 52 atoms of S104 (P1), 104 k-points, 240 bands: 3233 s on 16 CPU cores (AMD EPYC)

Further known sources of error: the limited number of empty bands.
